# Ordering by a cluster expansion and Monte Carlo: Mn2NiHgO6

DFT here is VASP in r²SCAN+rVV10.

## The cells

The lattice of Mn2NiHgO6 (F1), in its primitive cell (Å, degrees and fractional coordinates), with the shared sites' fillings Ni 0.5, Hg 0.5
P-1; a 5.003, b 6.001, c 8.263, α 73.7, β 77.6, γ 71.3
Ni/Hg 0.348 0.781 0.111
Ni/Hg 0.000 0.500 0.500
Mn 0.512 0.164 0.328
Mn 0.996 0.341 0.160
O 0.234 0.461 0.254
O 0.712 0.852 0.450
O 0.766 0.539 0.746
O 0.749 0.326 0.371
O 0.251 0.674 0.629
O 0.795 0.647 0.057
Ni/Hg 0.652 0.219 0.889
Ni/Hg 0.000 0.000 0.500
Mn 0.004 0.659 0.840
Mn 0.488 0.836 0.672
O 0.737 0.961 0.744
O 0.205 0.353 0.943
O 0.263 0.039 0.256
O 0.233 0.832 0.874
O 0.767 0.168 0.126
O 0.288 0.148 0.550

The last line of VASP's OSZICAR on the fine mesh, in eV for the primitive cell
F1-1, 20 atoms: 1 F= -.28683650E+03 E0= -.28683650E+03  d E =-.463373E-23  mag=    16.0002
O2, 40 atoms: 1 F= -.57328257E+03 E0= -.57328257E+03  d E =-.172074E-53  mag=    32.0000
O3, 40 atoms: 1 F= -.57280176E+03 E0= -.57280176E+03  d E =-.481676-107  mag=    32.0001
O4, 40 atoms: 1 F= -.57259002E+03 E0= -.57259002E+03  d E =-.179982E-59  mag=    32.0000
O5, 40 atoms: 1 F= -.57257679E+03 E0= -.57257679E+03  d E =-.229691E-41  mag=    32.0002
O6, 40 atoms: 1 F= -.57256535E+03 E0= -.57256535E+03  d E =-.496967E-18  mag=    32.0005
O7, 40 atoms: 1 F= -.57225689E+03 E0= -.57225689E+03  d E =-.364341E-51  mag=    32.0000
O8, 40 atoms: 1 F= -.57221114E+03 E0= -.57221114E+03  d E =-.557137E-79  mag=    32.0000
O9, 40 atoms: 1 F= -.57221026E+03 E0= -.57221026E+03  d E =-.856690E-69  mag=    32.0003
O10, 40 atoms: 1 F= -.57216050E+03 E0= -.57216050E+03  d E =-.114130E-17  mag=    31.9999
O11, 20 atoms: 1 F= -.28604921E+03 E0= -.28604921E+03  d E =-.275029E-75  mag=    15.9999
F1-SQS, 60 atoms: 1 F= -.85663419E+03 E0= -.85663419E+03  d E =-.136255-105  mag=    47.9988
O13, 40 atoms: 1 F= -.57082546E+03 E0= -.57082546E+03  d E =-.190573E-23  mag=    31.9992

Orderings in DFT, in meV per atom from the lowest. Those without an earlier name are named O with their rank
| Ordering | Atoms | Space group | Volume (Å³/atom) | Gap in r²SCAN+rVV10 (eV) | DFT | Predicted with it left out |
| --- | --- | --- | --- | --- | --- | --- |
| F1-1 | 20 | P-1 | 11.02 | 1.127 | 0.00 | 12.15 |
| O2 | 40 | P1 | 11.16 | 1.017 | 9.76 | 13.55 |
| O3 | 40 | P1 | 11.19 | 1.123 | 21.78 | 22.31 |
| O4 | 40 | P-1 | 11.19 | 1.036 | 27.07 | 31.37 |
| O5 | 40 | P1 | 11.22 | 1.118 | 27.41 | 18.53 |
| O6 | 40 | P1 | 11.20 | 1.094 | 27.69 | 19.21 |
| O7 | 40 | P-1 | 11.31 | 1.137 | 35.40 | 39.69 |
| O8 | 40 | P-1 | 11.34 | 1.130 | 36.55 | 40.42 |
| O9 | 40 | P-1 | 11.33 | 1.114 | 36.57 | 35.98 |
| O10 | 40 | P-1 | 11.32 | 1.146 | 37.81 | 41.42 |
| O11 | 20 | P1 | 11.35 | 1.159 | 39.36 | 37.63 |
| F1-SQS | 60 | P1 | 11.22 | 1.106 | 64.59 | 61.21 |
| O13 | 40 | P1 | 11.00 | 1.143 | 71.19 | 70.58 |

## The lowest new orderings as DFT relaxed them

O2: a 4.951, b 8.166, c 11.712, α 102.5, β 97.1, γ 101.4
Hg 0.247 0.864 0.900
Hg 0.752 0.490 0.747
Mn 0.098 0.675 0.571
Mn 0.666 0.840 0.667
O 0.969 0.740 0.718
O 0.648 0.543 0.944
O 0.530 0.245 0.784
O 0.413 0.620 0.645
O 0.088 0.370 0.856
O 0.633 0.929 0.822
Hg 0.246 0.140 0.596
Ni 0.500 0.511 0.486
Mn 0.838 0.153 0.841
Mn 0.410 0.321 0.932
O 0.727 0.244 0.994
O 0.881 0.061 0.686
O 0.770 0.744 0.516
O 0.154 0.117 0.924
O 0.348 0.884 0.587
O 0.857 0.453 0.549
Hg 0.743 0.909 0.403
Ni 0.246 0.502 0.245
Mn 0.599 0.661 0.094
Mn 0.171 0.835 0.173
O 0.462 0.737 0.236
O 0.149 0.569 0.412
O 0.021 0.261 0.247
O 0.930 0.618 0.171
O 0.569 0.398 0.322
O 0.140 0.960 0.318
Ni 0.758 0.099 0.108
Ni 0.996 0.483 0.012
Mn 0.334 0.174 0.311
Mn 0.903 0.350 0.395
O 0.227 0.279 0.460
O 0.398 0.051 0.167
O 0.264 0.716 0.027
O 0.657 0.149 0.396
O 0.837 0.873 0.097
O 0.359 0.438 0.085
Energy 9.76 meV per atom.

O3: a 6.016, b 8.776, c 10.000, α 63.4, β 71.6, γ 83.6
Hg 0.959 0.888 0.236
Ni 0.262 0.507 0.245
Mn 0.406 0.665 0.419
Mn 0.090 0.841 0.583
O 0.287 0.734 0.246
O 0.547 0.544 0.580
O 0.703 0.230 0.753
O 0.111 0.629 0.567
O 0.891 0.387 0.435
O 0.950 0.959 0.429
Ni 0.000 0.108 0.769
Ni 0.757 0.503 0.251
Mn 0.941 0.174 0.425
Mn 0.577 0.327 0.577
O 0.277 0.253 0.742
O 0.080 0.058 0.587
O 0.697 0.732 0.255
O 0.628 0.133 0.547
O 0.392 0.866 0.443
O 0.433 0.447 0.412
Hg 0.474 0.891 0.723
Hg 0.762 0.487 0.751
Mn 0.918 0.671 0.926
Mn 0.571 0.836 0.077
O 0.808 0.748 0.750
O 0.076 0.562 0.087
O 0.228 0.275 0.257
O 0.610 0.618 0.073
O 0.394 0.375 0.927
O 0.400 0.939 0.938
Hg 0.552 0.116 0.268
Ni 0.245 0.492 0.752
Mn 0.407 0.157 0.922
Mn 0.106 0.340 0.084
O 0.819 0.274 0.247
O 0.563 0.051 0.070
O 0.209 0.724 0.762
O 0.114 0.138 0.064
O 0.876 0.883 0.932
O 0.948 0.449 0.932
Energy 21.78 meV per atom.

O4: a 4.935, b 8.717, c 11.281, α 106.7, β 93.1, γ 103.6
Hg 0.235 0.889 0.407
Hg 0.751 0.521 0.254
Mn 0.101 0.689 0.067
Mn 0.678 0.848 0.151
O 0.982 0.788 0.214
O 0.653 0.540 0.430
O 0.528 0.227 0.256
O 0.410 0.655 0.151
O 0.106 0.369 0.336
O 0.624 0.959 0.309
Ni 0.293 0.100 0.091
Ni 0.500 0.500 0.000
Mn 0.842 0.163 0.316
Mn 0.406 0.319 0.410
O 0.729 0.269 0.478
O 0.919 0.056 0.156
O 0.776 0.731 0.992
O 0.148 0.132 0.410
O 0.369 0.879 0.058
O 0.856 0.480 0.078
Ni 0.707 0.900 0.909
Hg 0.249 0.479 0.746
Mn 0.594 0.681 0.590
Mn 0.158 0.837 0.684
O 0.472 0.773 0.744
O 0.144 0.520 0.922
O 0.018 0.212 0.786
O 0.894 0.631 0.664
O 0.590 0.345 0.849
O 0.081 0.944 0.844
Hg 0.765 0.111 0.593
Ni 0.000 0.500 0.500
Mn 0.322 0.152 0.849
Mn 0.899 0.311 0.933
O 0.224 0.269 0.008
O 0.376 0.041 0.691
O 0.271 0.731 0.522
O 0.631 0.121 0.942
O 0.852 0.868 0.590
O 0.347 0.460 0.570
Energy 27.07 meV per atom.

O5: a 4.967, b 8.683, c 11.170, α 70.2, β 82.2, γ 89.1
Hg 0.215 0.651 0.457
Ni 0.476 0.001 0.504
Mn 0.246 0.077 0.256
Mn 0.759 0.910 0.256
O 0.419 0.903 0.367
O 0.615 0.805 0.643
O 0.577 0.100 0.633
O 0.898 0.025 0.353
O 0.106 0.974 0.643
O 0.843 0.703 0.349
Hg 0.790 0.345 0.538
Ni 0.756 0.247 0.254
Mn 0.240 0.090 0.744
Mn 0.746 0.921 0.744
O 0.396 0.889 0.854
O 0.157 0.298 0.643
O 0.606 0.114 0.159
O 0.898 0.027 0.839
O 0.111 0.962 0.158
O 0.375 0.201 0.353
Hg 0.687 0.149 0.961
Hg 0.007 0.503 0.996
Mn 0.731 0.590 0.740
Mn 0.244 0.413 0.746
O 0.894 0.401 0.844
O 0.141 0.288 0.158
O 0.118 0.620 0.143
O 0.391 0.533 0.841
O 0.614 0.469 0.151
O 0.335 0.208 0.845
Ni 0.309 0.836 0.059
Ni 0.244 0.757 0.749
Mn 0.755 0.595 0.242
Mn 0.272 0.416 0.250
O 0.913 0.392 0.338
O 0.633 0.800 0.149
O 0.091 0.622 0.651
O 0.424 0.518 0.346
O 0.579 0.488 0.643
O 0.855 0.713 0.837
Energy 27.41 meV per atom.

O6: a 6.585, b 8.263, c 8.880, α 71.7, β 78.1, γ 82.8
Hg 0.747 0.119 0.074
Hg 0.744 0.495 0.757
Mn 0.322 0.328 0.837
Mn 0.183 0.169 0.174
O 0.595 0.235 0.848
O 0.569 0.444 0.282
O 0.379 0.729 0.158
O 0.291 0.383 0.043
O 0.727 0.625 0.963
O 0.424 0.048 0.223
Hg 0.270 0.894 0.928
Ni 0.482 0.487 0.499
Mn 0.831 0.841 0.829
Mn 0.668 0.665 0.163
O 0.590 0.722 0.360
O 0.585 0.940 0.767
O 0.373 0.250 0.645
O 0.781 0.872 0.035
O 0.197 0.136 0.973
O 0.421 0.547 0.706
Ni 0.201 0.109 0.566
Ni 0.250 0.497 0.255
Mn 0.832 0.337 0.340
Mn 0.665 0.159 0.663
O 0.124 0.261 0.360
O 0.073 0.453 0.791
O 0.895 0.755 0.650
O 0.765 0.377 0.539
O 0.206 0.620 0.458
O 0.929 0.060 0.711
Hg 0.757 0.884 0.424
Ni 0.012 0.507 0.004
Mn 0.317 0.835 0.331
Mn 0.170 0.673 0.657
O 0.108 0.735 0.853
O 0.078 0.953 0.273
O 0.909 0.278 0.146
O 0.276 0.882 0.531
O 0.713 0.133 0.458
O 0.937 0.556 0.219
Energy 27.69 meV per atom.

O7: a 6.564, b 8.850, c 8.901, α 96.0, β 101.9, γ 113.9
Hg 0.678 0.883 0.872
Hg 0.498 0.500 0.001
Mn 0.158 0.682 0.008
Mn 0.088 0.840 0.749
O 0.475 0.773 0.044
O 0.343 0.544 0.492
O 0.011 0.235 0.479
O 0.101 0.635 0.786
O 0.415 0.364 0.717
O 0.388 0.938 0.740
Ni 0.853 0.106 0.622
Ni 0.238 0.510 0.254
Mn 0.414 0.153 0.736
Mn 0.336 0.323 0.500
O 0.238 0.277 0.277
O 0.099 0.055 0.738
O 0.240 0.749 0.238
O 0.345 0.117 0.513
O 0.125 0.873 0.968
O 0.161 0.464 0.019
Ni 0.142 0.894 0.378
Hg 0.997 0.501 0.500
Mn 0.659 0.678 0.501
Mn 0.581 0.848 0.265
O 0.984 0.767 0.521
O 0.834 0.536 0.981
O 0.520 0.227 0.956
O 0.581 0.637 0.284
O 0.894 0.365 0.214
O 0.896 0.946 0.263
Hg 0.317 0.117 0.128
Ni 0.757 0.490 0.746
Mn 0.907 0.161 0.252
Mn 0.838 0.318 0.993
O 0.754 0.251 0.763
O 0.607 0.062 0.260
O 0.757 0.723 0.724
O 0.871 0.127 0.033
O 0.650 0.884 0.487
O 0.652 0.456 0.509
Energy 35.40 meV per atom.

O8: a 6.150, b 8.653, c 10.141, α 63.3, β 70.3, γ 82.9
Ni 0.007 0.883 0.249
Hg 0.250 0.518 0.247
Mn 0.432 0.679 0.421
Mn 0.085 0.838 0.579
O 0.311 0.772 0.250
O 0.550 0.543 0.587
O 0.693 0.228 0.752
O 0.129 0.626 0.562
O 0.875 0.375 0.440
O 0.948 0.943 0.422
Ni 0.996 0.117 0.753
Ni 0.765 0.513 0.252
Mn 0.918 0.163 0.423
Mn 0.571 0.322 0.582
O 0.273 0.241 0.747
O 0.056 0.058 0.580
O 0.730 0.760 0.255
O 0.611 0.124 0.551
O 0.392 0.876 0.451
O 0.453 0.457 0.415
Hg 0.461 0.877 0.741
Hg 0.754 0.482 0.755
Mn 0.918 0.673 0.920
Mn 0.603 0.850 0.078
O 0.804 0.744 0.749
O 0.067 0.558 0.073
O 0.199 0.256 0.253
O 0.633 0.630 0.076
O 0.370 0.370 0.926
O 0.426 0.927 0.946
Hg 0.543 0.124 0.261
Ni 0.238 0.487 0.750
Mn 0.400 0.150 0.924
Mn 0.085 0.328 0.083
O 0.802 0.274 0.248
O 0.578 0.073 0.056
O 0.202 0.726 0.755
O 0.108 0.110 0.078
O 0.896 0.890 0.924
O 0.937 0.443 0.930
Energy 36.55 meV per atom.

O9: a 6.081, b 8.364, c 9.983, α 90.4, β 108.6, γ 108.5
Ni 0.062 0.109 0.820
Hg 0.492 0.487 0.994
Mn 0.592 0.318 0.741
Mn 0.164 0.162 0.508
O 0.423 0.225 0.868
O 0.782 0.462 0.640
O 0.081 0.775 0.630
O 0.318 0.370 0.628
O 0.186 0.630 0.870
O 0.958 0.066 0.612
Ni 0.442 0.890 0.677
Ni 0.008 0.490 0.993
Mn 0.340 0.838 0.990
Mn 0.912 0.682 0.757
O 0.645 0.748 0.634
O 0.545 0.934 0.885
O 0.859 0.251 0.863
O 0.057 0.886 0.877
O 0.446 0.114 0.621
O 0.721 0.538 0.857
Hg 0.520 0.122 0.318
Hg 0.011 0.513 0.504
Mn 0.083 0.325 0.243
Mn 0.681 0.151 0.992
O 0.930 0.247 0.379
O 0.294 0.452 0.147
O 0.573 0.753 0.119
O 0.812 0.362 0.111
O 0.691 0.637 0.386
O 0.475 0.051 0.091
Hg 0.984 0.878 0.180
Ni 0.495 0.509 0.505
Mn 0.822 0.849 0.506
Mn 0.420 0.675 0.255
O 0.160 0.726 0.115
O 0.028 0.949 0.407
O 0.343 0.273 0.383
O 0.534 0.872 0.379
O 0.969 0.127 0.119
O 0.209 0.548 0.351
Energy 36.57 meV per atom.

O10: a 6.566, b 8.416, c 8.935, α 70.3, β 77.8, γ 81.7
Ni 0.696 0.107 0.065
Hg 0.747 0.500 0.749
Mn 0.321 0.323 0.838
Mn 0.155 0.155 0.163
O 0.600 0.231 0.859
O 0.568 0.461 0.289
O 0.403 0.766 0.158
O 0.263 0.366 0.035
O 0.710 0.636 0.970
O 0.423 0.061 0.210
Hg 0.258 0.879 0.932
Ni 0.512 0.509 0.499
Mn 0.822 0.842 0.833
Mn 0.678 0.682 0.166
O 0.629 0.749 0.360
O 0.575 0.947 0.775
O 0.399 0.276 0.638
O 0.788 0.886 0.034
O 0.190 0.129 0.959
O 0.424 0.543 0.719
Hg 0.237 0.120 0.568
Hg 0.247 0.500 0.250
Mn 0.816 0.317 0.333
Mn 0.673 0.158 0.666
O 0.092 0.234 0.342
O 0.070 0.456 0.780
O 0.895 0.769 0.640
O 0.785 0.364 0.530
O 0.232 0.634 0.465
O 0.920 0.053 0.724
Ni 0.799 0.893 0.435
Ni 0.982 0.491 0.000
Mn 0.339 0.845 0.336
Mn 0.174 0.676 0.661
O 0.096 0.724 0.862
O 0.071 0.938 0.289
O 0.865 0.251 0.140
O 0.305 0.871 0.541
O 0.706 0.114 0.466
O 0.927 0.538 0.210
Energy 37.81 meV per atom.

O11: a 4.958, b 6.039, c 8.530, α 70.4, β 77.8, γ 71.7
Hg 0.337 0.809 0.105
Hg 0.003 0.493 0.504
Mn 0.519 0.153 0.318
Mn 0.004 0.328 0.156
O 0.249 0.439 0.235
O 0.721 0.849 0.464
O 0.744 0.537 0.777
O 0.755 0.308 0.359
O 0.244 0.688 0.635
O 0.814 0.640 0.054
Ni 0.643 0.227 0.894
Ni 0.994 0.001 0.506
Mn 0.002 0.666 0.841
Mn 0.488 0.840 0.680
O 0.734 0.980 0.743
O 0.227 0.351 0.943
O 0.249 0.017 0.275
O 0.225 0.850 0.866
O 0.758 0.164 0.115
O 0.292 0.142 0.537
Energy 39.36 meV per atom.

O13: a 6.367, b 8.675, c 8.929, α 100.7, β 99.8, γ 110.1
Hg 0.683 0.885 0.875
Ni 0.500 0.504 0.995
Mn 0.159 0.668 0.998
Mn 0.097 0.834 0.741
O 0.486 0.740 0.027
O 0.341 0.557 0.489
O 0.012 0.284 0.490
O 0.149 0.638 0.766
O 0.401 0.383 0.739
O 0.397 0.949 0.747
Hg 0.831 0.096 0.609
Ni 0.246 0.505 0.248
Mn 0.398 0.165 0.759
Mn 0.334 0.339 0.512
O 0.229 0.273 0.288
O 0.099 0.056 0.768
O 0.247 0.745 0.222
O 0.332 0.125 0.534
O 0.119 0.860 0.959
O 0.158 0.447 0.012
Ni 0.165 0.899 0.383
Ni 0.004 0.515 0.478
Mn 0.656 0.662 0.480
Mn 0.585 0.835 0.249
O 0.996 0.749 0.504
O 0.841 0.553 0.001
O 0.508 0.273 0.986
O 0.583 0.615 0.255
O 0.906 0.391 0.245
O 0.908 0.951 0.273
Hg 0.306 0.105 0.121
Hg 0.798 0.456 0.718
Mn 0.901 0.169 0.265
Mn 0.834 0.336 0.020
O 0.729 0.230 0.802
O 0.598 0.057 0.266
O 0.766 0.731 0.700
O 0.851 0.132 0.050
O 0.603 0.856 0.462
O 0.645 0.440 0.472
Energy 71.19 meV per atom.

## Every temperature

Canonical Monte Carlo (mchammer), cooling 16 boxes of 12×6×6 cells with 1728 shared sites, for about 116 kept sweeps at each temperature. Energies are from the lowest ordering in DFT, and ± is the standard error over the boxes. Vibrations are left out. The random limit has 81.35 meV per atom (its height over the lowest ordering's fitted energy varies by ± 7.88 over refits) and an entropy of 0.1386 k per atom, from which the rest is integrated. Its error grows on cooling, and can take it below zero
| T (K) | Energy (meV/atom) | Heat capacity (k per shared site) | Entropy (k/atom) | Free energy (meV/atom) |
| --- | --- | --- | --- | --- |
| 40000 | 67.27 ± 0.09 | 0.019 ± 0.001 | 0.1366 | −403.54 |
| 16000 | 48.11 ± 0.08 | 0.094 ± 0.005 | 0.1269 | −126.80 |
| 9000 | 31.64 ± 0.07 | 0.168 ± 0.014 | 0.1103 | −53.88 |
| 6000 | 22.14 ± 0.04 | 0.172 ± 0.007 | 0.0950 | −26.96 |
| 4000 | 16.24 ± 0.02 | 0.167 ± 0.008 | 0.0807 | −11.58 |
| 3000 | 13.16 ± 0.03 | 0.185 ± 0.011 | 0.0703 | −5.01 |
| 2400 | 10.99 ± 0.03 | 0.201 ± 0.010 | 0.0608 | −1.59 |
| 2000 | 9.35 ± 0.02 | 0.236 ± 0.013 | 0.0521 | 0.37 |
| 1832 | 8.58 ± 0.02 | 0.259 ± 0.014 | 0.0474 | 1.09 |
| 1762 | 8.23 ± 0.01 | 0.289 ± 0.013 | 0.0452 | 1.37 |
| 1700 | 7.89 ± 0.02 | 0.295 ± 0.011 | 0.0429 | 1.61 |
| 1621 | 7.48 ± 0.01 | 0.314 ± 0.011 | 0.0400 | 1.89 |
| 1550 | 7.07 ± 0.01 | 0.318 ± 0.015 | 0.0370 | 2.13 |
| 1480 | 6.66 ± 0.02 | 0.324 ± 0.014 | 0.0339 | 2.34 |
| 1450 | 6.51 ± 0.02 | 0.347 ± 0.013 | 0.0327 | 2.43 |
| 1409 | 6.24 ± 0.02 | 0.328 ± 0.017 | 0.0305 | 2.54 |
| 1339 | 5.81 ± 0.02 | 0.336 ± 0.022 | 0.0268 | 2.71 |
| 1268 | 5.38 ± 0.02 | 0.303 ± 0.023 | 0.0231 | 2.86 |
| 1200 | 5.01 ± 0.02 | 0.290 ± 0.015 | 0.0196 | 2.99 |
| 1127 | 4.60 ± 0.02 | 0.259 ± 0.023 | 0.0154 | 3.10 |
| 1050 | 4.22 ± 0.03 | 0.202 ± 0.018 | 0.0114 | 3.19 |
| 900 | 3.75 ± 0.03 | 0.088 ± 0.013 | 0.0058 | 3.30 |
| 780 | 3.57 ± 0.03 | 0.048 ± 0.009 | 0.0033 | 3.35 |
| 680 | 3.42 ± 0.02 | 0.024 ± 0.007 | 0.0009 | 3.37 |
| 600 | 3.36 ± 0.01 | 0.007 ± 0.003 | −0.0001 | 3.37 |
| 520 | 3.32 ± 0.01 | 0.009 ± 0.004 | −0.0011 | 3.37 |
| 450 | 3.30 ± 0.01 | 0.001 ± 0.000 | −0.0015 | 3.36 |
| 390 | 3.30 ± 0.01 | 0.003 ± 0.002 | −0.0015 | 3.35 |
| 340 | 3.29 ± 0.01 | 0.004 ± 0.004 | −0.0018 | 3.35 |
| 300 | 3.28 ± 0.01 | 0.008 ± 0.005 | −0.0023 | 3.34 |
| 260 | 3.28 ± 0.01 | 0.000 ± 0.000 | −0.0024 | 3.33 |
| 225 | 3.27 ± 0.00 | 0.000 ± 0.000 | −0.0026 | 3.32 |
| 195 | 3.27 ± 0.00 | 0.000 ± 0.000 | −0.0026 | 3.32 |
| 170 | 3.27 ± 0.00 | 0.000 ± 0.000 | −0.0026 | 3.31 |
| 145 | 3.27 ± 0.00 | 0.000 ± 0.000 | −0.0026 | 3.30 |
| 125 | 3.27 ± 0.00 | 0.000 ± 0.000 | −0.0026 | 3.30 |
| 105 | 3.27 ± 0.00 | 0.000 ± 0.000 | −0.0026 | 3.30 |
| 90 | 3.27 ± 0.00 | 0.052 ± 0.052 | −0.0029 | 3.29 |
| 75 | 3.27 ± 0.00 | 0.000 ± 0.000 | −0.0032 | 3.29 |
| 62 | 3.27 ± 0.00 | 0.000 ± 0.000 | −0.0032 | 3.28 |
| 50 | 3.27 ± 0.00 | 0.000 ± 0.000 | −0.0032 | 3.28 |
| 40 | 3.27 ± 0.00 | 0.000 ± 0.000 | −0.0032 | 3.28 |

Order of Ni/Hg in those boxes. α is the Warren–Cowley parameter of a shell, with its number of neighbours: negative where unlike neighbours are commoner than by chance. The strongest wave's share of the occupations' variance, and the correlation beyond a quarter of the box along each axis (a root mean square), are near 0 without long-range order. Both leave out the order that comes from each element's preference for kinds of site, which the next table has, so they are also 0 in a crystal that is fully ordered in that way
| T (K) | α at 3.00 Å (1) | α at 3.35 Å (0.5) | α at 3.55 Å (1) | α at 3.68 Å (1) | α at 4.01 Å (0.5) | Strongest wave | Far along a | Far along b | Far along c |
| --- | --- | --- | --- | --- | --- | --- | --- | --- | --- |
| 40000 | −0.015 | 0.025 | 0.011 | −0.027 | 0.020 | 0.013 | 0.02 | 0.03 | 0.03 |
| 16000 | −0.040 | 0.106 | 0.031 | −0.143 | 0.071 | 0.012 | 0.02 | 0.02 | 0.02 |
| 9000 | −0.032 | 0.218 | 0.047 | −0.321 | 0.175 | 0.011 | 0.02 | 0.02 | 0.02 |
| 6000 | 0.043 | 0.327 | 0.023 | −0.471 | 0.273 | 0.011 | 0.02 | 0.02 | 0.02 |
| 4000 | 0.194 | 0.450 | −0.049 | −0.590 | 0.378 | 0.011 | 0.02 | 0.02 | 0.02 |
| 3000 | 0.340 | 0.554 | −0.157 | −0.669 | 0.472 | 0.011 | 0.02 | 0.02 | 0.02 |
| 2400 | 0.459 | 0.640 | −0.269 | −0.729 | 0.555 | 0.010 | 0.01 | 0.02 | 0.01 |
| 2000 | 0.564 | 0.717 | −0.389 | −0.782 | 0.631 | 0.009 | 0.01 | 0.01 | 0.01 |
| 1832 | 0.616 | 0.755 | −0.455 | −0.808 | 0.670 | 0.008 | 0.01 | 0.01 | 0.01 |
| 1762 | 0.640 | 0.769 | −0.485 | −0.820 | 0.689 | 0.008 | 0.01 | 0.01 | 0.01 |
| 1700 | 0.664 | 0.786 | −0.517 | −0.832 | 0.709 | 0.007 | 0.01 | 0.01 | 0.01 |
| 1621 | 0.693 | 0.806 | −0.556 | −0.847 | 0.730 | 0.007 | 0.01 | 0.01 | 0.01 |
| 1550 | 0.725 | 0.826 | −0.600 | −0.862 | 0.756 | 0.006 | 0.01 | 0.01 | 0.01 |
| 1480 | 0.757 | 0.844 | −0.645 | −0.879 | 0.783 | 0.005 | 0.01 | 0.01 | 0.01 |
| 1450 | 0.767 | 0.852 | −0.659 | −0.884 | 0.791 | 0.005 | 0.01 | 0.01 | 0.01 |
| 1409 | 0.789 | 0.865 | −0.690 | −0.895 | 0.811 | 0.004 | 0.01 | 0.01 | 0.01 |
| 1339 | 0.821 | 0.885 | −0.736 | −0.910 | 0.837 | 0.004 | 0.01 | 0.01 | 0.01 |
| 1268 | 0.854 | 0.905 | −0.784 | −0.927 | 0.865 | 0.003 | 0.00 | 0.00 | 0.00 |
| 1200 | 0.881 | 0.922 | −0.824 | −0.941 | 0.890 | 0.002 | 0.00 | 0.00 | 0.00 |
| 1127 | 0.914 | 0.940 | −0.872 | −0.957 | 0.919 | 0.002 | 0.00 | 0.00 | 0.00 |
| 1050 | 0.941 | 0.957 | −0.911 | −0.970 | 0.943 | 0.001 | 0.00 | 0.00 | 0.00 |
| 900 | 0.970 | 0.979 | −0.955 | −0.985 | 0.971 | 0.000 | 0.00 | 0.00 | 0.00 |
| 780 | 0.982 | 0.986 | −0.973 | −0.991 | 0.982 | 0.000 | 0.00 | 0.00 | 0.00 |
| 680 | 0.992 | 0.992 | −0.987 | −0.996 | 0.992 | 0.000 | 0.00 | 0.00 | 0.00 |
| 600 | 0.995 | 0.995 | −0.992 | −0.997 | 0.995 | 0.000 | 0.00 | 0.00 | 0.00 |
| 520 | 0.997 | 0.997 | −0.996 | −0.999 | 0.997 | 0.000 | 0.00 | 0.00 | 0.00 |
| 450 | 0.998 | 0.998 | −0.997 | −0.999 | 0.998 | 0.000 | 0.00 | 0.00 | 0.00 |
| 390 | 0.998 | 0.998 | −0.997 | −0.999 | 0.998 | 0.000 | 0.00 | 0.00 | 0.00 |
| 340 | 0.999 | 0.999 | −0.998 | −0.999 | 0.999 | 0.000 | 0.00 | 0.00 | 0.00 |
| 300 | 0.999 | 0.999 | −0.999 | −1.000 | 0.999 | 0.000 | 0.00 | 0.00 | 0.00 |
| 260 | 0.999 | 0.999 | −0.999 | −1.000 | 0.999 | 0.000 | 0.00 | 0.00 | 0.00 |
| 225 | 1.000 | 1.000 | −1.000 | −1.000 | 1.000 | 0.000 | 0.00 | 0.00 | 0.00 |
| 195 | 1.000 | 1.000 | −1.000 | −1.000 | 1.000 | 0.000 | 0.00 | 0.00 | 0.00 |
| 170 | 1.000 | 1.000 | −1.000 | −1.000 | 1.000 | 0.000 | 0.00 | 0.00 | 0.00 |
| 145 | 1.000 | 1.000 | −1.000 | −1.000 | 1.000 | 0.000 | 0.00 | 0.00 | 0.00 |
| 125 | 1.000 | 1.000 | −1.000 | −1.000 | 1.000 | 0.000 | 0.00 | 0.00 | 0.00 |
| 105 | 1.000 | 1.000 | −1.000 | −1.000 | 1.000 | 0.000 | 0.00 | 0.00 | 0.00 |
| 90 | 1.000 | 1.000 | −1.000 | −1.000 | 1.000 | 0.000 | 0.00 | 0.00 | 0.00 |
| 75 | 1.000 | 1.000 | −1.000 | −1.000 | 1.000 | 0.000 | 0.00 | 0.00 | 0.00 |
| 62 | 1.000 | 1.000 | −1.000 | −1.000 | 1.000 | 0.000 | 0.00 | 0.00 | 0.00 |
| 50 | 1.000 | 1.000 | −1.000 | −1.000 | 1.000 | 0.000 | 0.00 | 0.00 | 0.00 |
| 40 | 1.000 | 1.000 | −1.000 | −1.000 | 1.000 | 0.000 | 0.00 | 0.00 | 0.00 |

The three sizes side by side, as 4×4×4 / 6×6×4 / 12×6×6 cells, with about 2667 / 706 / 116 kept sweeps at each temperature. A larger box whose energy stays above a smaller one's may have fallen out of equilibrium, and its entropy is then too high
| T (K) | Energy (meV/atom) | Heat capacity (k per shared site) | Strongest wave of Ni/Hg |
| --- | --- | --- | --- |
| 40000 | 67.33 / 67.35 / 67.27 | 0.02 / 0.02 / 0.02 | 0.07 / 0.04 / 0.01 |
| 16000 | 48.40 / 48.18 / 48.11 | 0.10 / 0.10 / 0.09 | 0.06 / 0.03 / 0.01 |
| 9000 | 31.68 / 31.62 / 31.64 | 0.18 / 0.18 / 0.17 | 0.06 / 0.03 / 0.01 |
| 6000 | 22.08 / 22.19 / 22.14 | 0.18 / 0.18 / 0.17 | 0.05 / 0.03 / 0.01 |
| 4000 | 16.18 / 16.21 / 16.24 | 0.17 / 0.17 / 0.17 | 0.05 / 0.03 / 0.01 |
| 3000 | 13.14 / 13.14 / 13.16 | 0.20 / 0.19 / 0.19 | 0.05 / 0.03 / 0.01 |
| 2400 | 10.95 / 11.02 / 10.99 | 0.22 / 0.22 / 0.20 | 0.04 / 0.02 / 0.01 |
| 2000 | 9.27 / 9.30 / 9.35 | 0.26 / 0.26 / 0.24 | 0.04 / 0.02 / 0.01 |
| 1832 | 8.45 / 8.55 / 8.58 | 0.29 / 0.28 / 0.26 | 0.03 / 0.02 / 0.01 |
| 1762 | 8.13 / 8.18 / 8.23 | 0.29 / 0.30 / 0.29 | 0.03 / 0.02 / 0.01 |
| 1700 | 7.82 / 7.85 / 7.89 | 0.32 / 0.30 / 0.29 | 0.03 / 0.02 / 0.01 |
| 1621 | 7.35 / 7.42 / 7.48 | 0.31 / 0.32 / 0.31 | 0.03 / 0.01 / 0.01 |
| 1550 | 6.93 / 7.02 / 7.07 | 0.33 / 0.34 / 0.32 | 0.02 / 0.01 / 0.01 |
| 1480 | 6.54 / 6.63 / 6.66 | 0.35 / 0.34 / 0.32 | 0.02 / 0.01 / 0.01 |
| 1450 | 6.38 / 6.44 / 6.51 | 0.35 / 0.35 / 0.35 | 0.02 / 0.01 / 0.00 |
| 1409 | 6.19 / 6.21 / 6.24 | 0.35 / 0.34 / 0.33 | 0.02 / 0.01 / 0.00 |
| 1339 | 5.69 / 5.74 / 5.81 | 0.37 / 0.36 / 0.34 | 0.02 / 0.01 / 0.00 |
| 1268 | 5.18 / 5.33 / 5.38 | 0.35 / 0.33 / 0.30 | 0.01 / 0.01 / 0.00 |
| 1200 | 4.86 / 4.95 / 5.01 | 0.36 / 0.33 / 0.29 | 0.01 / 0.00 / 0.00 |
| 1127 | 4.41 / 4.57 / 4.60 | 0.28 / 0.30 / 0.26 | 0.01 / 0.00 / 0.00 |
| 1050 | 4.08 / 4.19 / 4.22 | 0.27 / 0.24 / 0.20 | 0.00 / 0.00 / 0.00 |
| 900 | 3.47 / 3.60 / 3.75 | 0.13 / 0.13 / 0.09 | 0.00 / 0.00 / 0.00 |
| 780 | 3.30 / 3.37 / 3.57 | 0.03 / 0.03 / 0.05 | 0.00 / 0.00 / 0.00 |
| 680 | 3.27 / 3.29 / 3.42 | 0.00 / 0.02 / 0.02 | 0.00 / 0.00 / 0.00 |
| 600 | 3.27 / 3.27 / 3.36 | 0.00 / 0.01 / 0.01 | 0.00 / 0.00 / 0.00 |
| 520 | 3.27 / 3.27 / 3.32 | 0.00 / 0.00 / 0.01 | 0.00 / 0.00 / 0.00 |
| 450 | 3.27 / 3.27 / 3.30 | 0.00 / 0.00 / 0.00 | 0.00 / 0.00 / 0.00 |
| 390 | 3.27 / 3.27 / 3.30 | 0.00 / 0.00 / 0.00 | 0.00 / 0.00 / 0.00 |
| 340 | 3.27 / 3.27 / 3.29 | 0.00 / 0.00 / 0.00 | 0.00 / 0.00 / 0.00 |
| 300 | 3.27 / 3.27 / 3.28 | 0.00 / 0.00 / 0.01 | 0.00 / 0.00 / 0.00 |
| 260 | 3.27 / 3.27 / 3.28 | 0.00 / 0.00 / 0.00 | 0.00 / 0.00 / 0.00 |
| 225 | 3.27 / 3.27 / 3.27 | 0.00 / 0.00 / 0.00 | 0.00 / 0.00 / 0.00 |
| 195 | 3.27 / 3.27 / 3.27 | 0.00 / 0.00 / 0.00 | 0.00 / 0.00 / 0.00 |
| 170 | 3.27 / 3.27 / 3.27 | 0.00 / 0.00 / 0.00 | 0.00 / 0.00 / 0.00 |
| 145 | 3.27 / 3.27 / 3.27 | 0.00 / 0.00 / 0.00 | 0.00 / 0.00 / 0.00 |
| 125 | 3.27 / 3.27 / 3.27 | 0.00 / 0.00 / 0.00 | 0.00 / 0.00 / 0.00 |
| 105 | 3.27 / 3.27 / 3.27 | 0.00 / 0.00 / 0.00 | 0.00 / 0.00 / 0.00 |
| 90 | 3.27 / 3.27 / 3.27 | 0.00 / 0.00 / 0.05 | 0.00 / 0.00 / 0.00 |
| 75 | 3.27 / 3.27 / 3.27 | 0.00 / 0.00 / 0.00 | 0.00 / 0.00 / 0.00 |
| 62 | 3.27 / 3.27 / 3.27 | 0.00 / 0.00 / 0.00 | 0.00 / 0.00 / 0.00 |
| 50 | 3.27 / 3.27 / 3.27 | 0.00 / 0.00 / 0.00 | 0.00 / 0.00 / 0.00 |
| 40 | 3.27 / 3.27 / 3.27 | 0.00 / 0.00 / 0.00 | 0.00 / 0.00 / 0.00 |
